# Phonons of SrI2 in DFT: SrMnAg2I8

Calculated with VASP (r²SCAN+rVV10) and phonopy.

## The displacements

| Run | Atom | Displacement (Å) | Energy above the undisplaced cell (meV) | Restoring force over displacement (eV/Å²) | Electronic steps |
| --- | --- | --- | --- | --- | --- |
| 1 | Sr 1 | 0.0000 −0.0151 −0.0131 | 0.77 | 3.682 | 9 |
| 2 | Sr 1 | −0.0165 0.0000 −0.0113 | 0.48 | 2.922 | 9 |
| 3 | I 17 | 0.0000 −0.0151 −0.0131 | 0.47 | 2.278 | 9 |
| 4 | I 17 | −0.0165 0.0000 −0.0113 | 0.57 | 3.072 | 9 |
| 5 | I 21 | 0.0000 −0.0151 −0.0131 | 0.53 | 2.747 | 9 |
| 6 | I 21 | −0.0165 0.0000 −0.0113 | 0.35 | 2.318 | 9 |
| 7 | Sr 1 | 0.0000 0.0151 0.0131 | 0.70 | 3.709 | 9 |
| 8 | Sr 1 | 0.0165 0.0000 0.0113 | 0.69 | 2.958 | 9 |
| 9 | I 17 | 0.0000 0.0151 0.0131 | 0.46 | 2.383 | 9 |
| 10 | I 17 | 0.0165 0.0000 0.0113 | 0.66 | 3.040 | 9 |
| 11 | I 21 | 0.0000 0.0151 0.0131 | 0.54 | 2.617 | 9 |
| 12 | I 21 | 0.0165 0.0000 0.0113 | 0.58 | 2.326 | 9 |

## The run that the report quotes

```
DAV:   3    -0.118486695535E+04    0.94698E-02   -0.61141E-02   560   0.543E-01    0.207E+00
DAV:   4    -0.118486732220E+04   -0.36685E-03   -0.12082E-02   592   0.190E-01    0.578E-01
DAV:   5    -0.118486731598E+04    0.62232E-05   -0.38299E-04   616   0.375E-02    0.396E-01
DAV:   6    -0.118486732032E+04   -0.43368E-05   -0.25532E-04   528   0.355E-02    0.951E-02
DAV:   7    -0.118486733503E+04   -0.14709E-04   -0.27196E-05   568   0.999E-03    0.422E-02
DAV:   8    -0.118486734063E+04   -0.56031E-05   -0.20612E-05   552   0.887E-03    0.135E-02
DAV:   9    -0.118486734027E+04    0.36019E-06   -0.41435E-06   424   0.393E-03
   1 F= -.11848673E+04 E0= -.11848673E+04  d E =-.143234E-22
```

```
  FREE ENERGIE OF THE ION-ELECTRON SYSTEM (eV)
  ---------------------------------------------------
  free  energy   TOTEN  =     -1184.86734027 eV

  energy  without entropy=    -1184.86734027  energy(sigma->0) =    -1184.86734027
 POSITION                                       TOTAL-FORCE (eV/Angst)
 -----------------------------------------------------------------------------------
     -4.05489     -8.54846      1.10932        -0.004419     -0.056963     -0.044757
     -4.05489    -13.45709     -7.35205        -0.007770      0.007489     -0.001170
     -4.05489     -8.56360     -7.35205        -0.008052     -0.000348      0.003763
     -4.05489    -13.45709      1.09625        -0.008508      0.006925     -0.000533
     -2.11671    -15.90384     -3.12790         0.012762      0.001951      0.008939
     -2.11671    -11.01035     -3.12790         0.004153      0.002444      0.008342
     -2.11671     -6.11686     -3.12790         0.009509     -0.002678      0.003566
     -2.11671    -11.01035      5.32040         0.006696     -0.002193      0.002976
    -10.22649     -8.56360    -13.76871        -0.008644      0.000172     -0.002848
    -10.22649    -13.45709     -5.32040        -0.008708     -0.000410     -0.002383
    -10.22649     -8.56360     -5.32040        -0.005502      0.000178     -0.002838
    -10.22649     -3.67012     -5.32040        -0.006864      0.000198     -0.003081
     -8.28831     -6.11686     -9.54456         0.007558      0.000726     -0.002334
     -8.28831    -11.01035     -1.09625         0.013925     -0.000269     -0.002770
     -8.28831     -6.11686     -1.09625         0.007412     -0.000646     -0.003200
     -8.28831    -11.01035     -9.54456         0.007769      0.000094     -0.003065
     -1.31656     -8.56360      3.14866         0.000144      0.002130      0.004519
     -1.31656    -13.45709     -5.29965        -0.005022     -0.001841     -0.000113
     -1.31656     -8.56360     -5.29965        -0.003393      0.000122     -0.000138
     -1.31656    -13.45709      3.14866        -0.003076      0.000232      0.001149
     -1.47461    -18.35058     -1.00650        -0.005682      0.000344     -0.002171
     -1.47461    -13.45709     -1.00650        -0.004703     -0.002316     -0.002329
     -1.47461     -8.56360     -1.00650        -0.013955      0.002880      0.004816
     -1.47461     -3.67012     -1.00650        -0.006119      0.000210     -0.000342
     -4.69700    -15.90384     -5.23065        -0.003364      0.021398      0.019086
     -4.69700    -11.01035     -5.23065         0.005611     -0.001081     -0.002971
     -4.69700     -6.11686     -5.23065         0.005433     -0.000397     -0.000919
     -4.69700    -11.01035      3.21766         0.007225      0.004869     -0.000897
     -7.64621     -8.56360    -11.66596        -0.005194      0.000232      0.001120
     -7.64621    -13.45709     -3.21766        -0.006084     -0.000931      0.000172
     -7.64621     -8.56360     -3.21766        -0.006532      0.000788      0.000823
     -7.64621     -3.67012     -3.21766        -0.005684     -0.000148      0.001614
     -7.48816     -8.56360      1.07549        -0.003857      0.001530      0.000990
     -7.48816    -13.45709     -7.37281        -0.002535     -0.000471     -0.000262
     -7.48816     -8.56360     -7.37281        -0.003553     -0.000041     -0.000853
     -7.48816     -3.67012     -7.37281        -0.004692     -0.000915     -0.000214
     -4.85504    -15.90384     -1.07549         0.003755     -0.000823     -0.000816
     -4.85504    -11.01035     -1.07549         0.007699      0.013943      0.015050
     -4.85504     -6.11686     -1.07549         0.002752      0.003462      0.001587
     -4.85504    -11.01035     -9.52380         0.003637     -0.000376      0.001167
    -10.86860    -15.90384     -7.44181         0.005743      0.000216      0.000960
    -10.86860    -11.01035     -7.44181         0.005854      0.000119      0.001525
    -10.86860     -6.11686     -7.44181         0.005334     -0.000211      0.001635
    -10.86860     -1.22337     -7.44181         0.005437      0.000099      0.001332
    -11.02664     -6.11686    -11.59696         0.004035      0.000302     -0.000977
    -11.02664    -11.01035     -3.14866         0.002658      0.000510     -0.001242
    -11.02664     -6.11686     -3.14866         0.002656     -0.000242     -0.000955
    -11.02664    -11.01035    -11.59696         0.004155     -0.000262     -0.000951
 -----------------------------------------------------------------------------------
    total drift:                               -0.000039      0.000053      0.000032
```

## Frequencies at the wave vectors that the supercell holds, in THz

(0.250, 0.500, 0.500): 1.03 1.03 1.14 1.14 1.24 1.24 1.35 1.35 1.63 1.63 1.87 1.87 2.06 2.06 2.11 2.11 2.35 2.35 2.37 2.37 2.48 2.48 2.53 2.53 3.12 3.12 3.20 3.20 3.49 3.49 3.50 3.50 3.84 3.84 3.90 3.90

(0.500, 0.000, 0.000): 1.28 1.28 1.32 1.32 1.36 1.36 1.37 1.37 1.75 1.75 1.84 1.84 1.87 1.87 2.00 2.00 2.10 2.10 2.22 2.22 2.37 2.37 2.80 2.80 3.04 3.04 3.19 3.19 3.41 3.41 3.46 3.46 3.96 3.96 4.08 4.08

Further known sources of error: the phonons' missing dipole–dipole term.
